# A molecule's splitting by DFT for F1-1: MnSn4HN3

Its self-consistent runs, the preliminary ones and those for corrections included. Energies and band edges depend on the cutoff and k-points, and different programs and functionals share no zero. A gap that is reported also takes in k-points off these meshes
| Program | Functional | Cutoff (eV) | Cell | Å³/atom | k-points | Energy (eV) | Band edges on its mesh (eV) | Pressure (GPa) | Largest force (eV/Å) |
| --- | --- | --- | --- | --- | --- | --- | --- | --- | --- |
| Our DFT code | r2scan (spin) | 500 | Mn2Sn8N6H2 | 17.128 | 14 | −58458.04204 |  | 0.121 | 0.3377 |
| Our DFT code | r2scan (spin) | 500 | Mn2Sn8N6H2 | 17.332 | 45 | −58458.07878 |  | 0.003 | 0.0055 |
| Our DFT code | r2scan (spin) | 500 | Mn2Sn8N6H2 | 17.332 | 93 | −58458.07969 |  | 0.010 | 0.0101 |
| Our DFT code | r2scan (spin) | 500 | H2Sn8N6Mn2 | 40.169 | 20 | −58456.62629 |  | 0.047 | 0.8800 |
| Our DFT code | r2scan (spin) | 500 | H2Sn8N6Mn2 | 40.169 | 20 | −58456.69150 |  | 0.429 | 0.3188 |
| Our DFT code | r2scan (spin) | 500 | H2Sn8N6Mn2 | 40.169 | 20 | −58456.70033 |  | 0.351 | 0.2824 |
| Our DFT code | r2scan | 500 | N2 | 975.000 | 1 | −769.62402 | −10.6330 −1.5166 | 0.000 | 0.0027 |
| Our DFT code | r2scan (spin) | 500 | H2Sn8N8Mn2 | 36.152 | 14 | −59221.19896 |  | 1.326 | 2.4839 |
| Our DFT code | r2scan (spin) | 500 | H2Sn8N6Mn2 | 40.169 | 12 | −58456.78661 |  | 0.403 | 0.3589 |
| Our DFT code | r2scan (spin) | 500 | H2Sn8N8Mn2 | 36.152 | 14 | −59220.67768 |  | 1.393 | 1.8790 |
| Our DFT code | r2scan (spin) | 500 | H2Sn8N8Mn2 | 36.152 | 14 | −59220.41092 |  | 1.571 | 1.6526 |
| Our DFT code | r2scan (spin) | 500 | H2Sn8N8Mn2 | 36.152 | 14 | −59221.74193 |  | 1.063 | 0.9041 |
| Our DFT code | r2scan (spin) | 500 | H2Sn8N8Mn2 | 36.152 | 14 | −59221.93967 |  | 0.959 | 0.5643 |
| Our DFT code | r2scan (spin) | 500 | H2Sn8N8Mn2 | 36.152 | 14 | −59222.00328 |  | 0.915 | 0.6443 |
| Our DFT code | r2scan (spin) | 500 | H2Sn8N8Mn2 | 36.152 | 14 | −59222.05795 |  | 0.682 | 0.6776 |
| Our DFT code | r2scan (spin) | 500 | H2Sn8N8Mn2 | 36.152 | 14 | −59222.16299 |  | 0.614 | 0.5038 |
| Our DFT code | r2scan (spin) | 500 | H2Sn8N8Mn2 | 36.152 | 14 | −59222.18131 |  | 0.657 | 1.3438 |
| Our DFT code | r2scan (spin) | 500 | H2Sn8N8Mn2 | 36.152 | 14 | −59222.23523 |  | 0.558 | 0.5392 |
| Our DFT code | r2scan (spin) | 500 | H2Sn8N8Mn2 | 36.152 | 14 | −59222.29478 |  | 0.290 | 0.4539 |
| Our DFT code | r2scan (spin) | 500 | H2Sn8N8Mn2 | 36.152 | 14 | −59222.37328 |  | 0.166 | 0.4797 |
| Our DFT code | r2scan (spin) | 500 | H2Sn8N8Mn2 | 36.152 | 14 | −59222.47497 |  | 0.019 | 0.5271 |
| Our DFT code | r2scan (spin) | 500 | H2Sn8N8Mn2 | 36.152 | 14 | −59222.54240 |  | −0.216 | 0.5764 |
| Our DFT code | r2scan (spin) | 500 | H2Sn8N8Mn2 | 36.152 | 14 | −59226.44101 |  | 0.382 | 0.3582 |
| Our DFT code | r2scan (spin) | 500 | H2Sn8N8Mn2 | 36.152 | 14 | −59226.43615 |  | 0.415 | 0.3588 |
| Our DFT code | r2scan (spin) | 500 | H2Sn8N8Mn2 | 36.152 | 14 | −59226.41435 |  | 0.426 | 0.3594 |
| Our DFT code | r2scan (spin) | 500 | H2Sn8N8Mn2 | 36.152 | 14 | −59226.36129 |  | 0.497 | 0.3593 |
| Our DFT code | r2scan (spin) | 500 | H2Sn8N8Mn2 | 36.152 | 14 | −59226.25081 |  | 0.584 | 0.4544 |
| Our DFT code | r2scan (spin) | 500 | H2Sn8N8Mn2 | 36.152 | 14 | −59226.04279 |  | 0.673 | 0.6664 |
| Our DFT code | r2scan (spin) | 500 | H2Sn8N8Mn2 | 36.152 | 14 | −59225.67694 |  | 0.879 | 0.9898 |
| Our DFT code | r2scan (spin) | 500 | H2Sn8N8Mn2 | 36.152 | 14 | −59225.06682 |  | 1.134 | 1.6208 |
| Our DFT code | r2scan (spin) | 500 | H2Sn8N8Mn2 | 36.152 | 14 | −59224.14346 |  | 1.557 | 2.8343 |
| Our DFT code | r2scan (spin) | 500 | H2Sn8N8Mn2 | 36.152 | 14 | −59222.99306 |  | 1.457 | 2.7348 |
| Our DFT code | r2scan (spin) | 500 | H2Sn8N8Mn2 | 36.152 | 14 | −59221.99462 |  | 1.725 | 2.7520 |
| Our DFT code | r2scan (spin) | 500 | H2Sn8N8Mn2 | 36.152 | 14 | −59221.30227 |  | 1.323 | 2.7855 |
| Our DFT code | r2scan (spin) | 500 | H2Sn8N8Mn2 | 36.152 | 14 | −59221.53382 |  | 1.359 | 2.3927 |
| Our DFT code | r2scan (spin) | 500 | H2Sn8N8Mn2 | 36.152 | 14 | −59221.71016 |  | 0.994 | 1.0310 |
| Our DFT code | r2scan (spin) | 500 | H2Sn8N8Mn2 | 36.152 | 14 | −59221.85337 |  | 0.991 | 0.8044 |
| Our DFT code | r2scan (spin) | 500 | H2Sn8N8Mn2 | 36.152 | 14 | −59221.92486 |  | 0.962 | 0.5042 |
| Our DFT code | r2scan (spin) | 500 | H2Sn8N8Mn2 | 36.152 | 14 | −59221.99436 |  | 0.732 | 0.7353 |
| Our DFT code | r2scan (spin) | 500 | H2Sn8N8Mn2 | 36.152 | 14 | −59222.05064 |  | 0.848 | 0.6873 |
| Our DFT code | r2scan (spin) | 500 | H2Sn8N8Mn2 | 36.152 | 14 | −59222.13610 |  | 0.733 | 0.4959 |
| Our DFT code | r2scan (spin) | 500 | H2Sn8N8Mn2 | 36.152 | 14 | −59222.13168 |  | 0.786 | 1.7323 |
| Our DFT code | r2scan (spin) | 500 | H2Sn8N8Mn2 | 36.152 | 14 | −59222.20789 |  | 0.686 | 0.6721 |
| Our DFT code | r2scan (spin) | 500 | H2Sn8N8Mn2 | 36.152 | 14 | −59222.26547 |  | 0.804 | 0.9895 |
| Our DFT code | r2scan (spin) | 500 | H2Sn8N8Mn2 | 36.152 | 14 | −59222.24553 |  | 0.694 | 0.6391 |
| Our DFT code | r2scan (spin) | 500 | H2Sn8N8Mn2 | 36.152 | 14 | −59222.28662 |  | 0.517 | 0.5297 |
| Our DFT code | r2scan (spin) | 500 | H2Sn8N8Mn2 | 36.152 | 14 | −59222.34321 |  | 0.357 | 0.4817 |
| Our DFT code | r2scan (spin) | 500 | H2Sn8N8Mn2 | 36.152 | 14 | −59222.41755 |  | 0.256 | 0.4860 |
| Our DFT code | r2scan (spin) | 500 | H2Sn8N8Mn2 | 36.152 | 14 | −59222.50267 |  | −0.076 | 0.5363 |
| Our DFT code | r2scan (spin) | 500 | H2Sn8N8Mn2 | 36.152 | 14 | −59222.56367 |  | −0.252 | 0.5694 |
| Our DFT code | r2scan (spin) | 500 | H2Sn8N8Mn2 | 36.152 | 14 | −59221.17036 |  | 1.255 | 0.5913 |
| Our DFT code | r2scan (spin) | 500 | H2Sn8N8Mn2 | 36.152 | 14 | −59221.29634 |  | 1.135 | 0.5450 |
| Our DFT code | r2scan (spin) | 500 | H2Sn8N8Mn2 | 36.152 | 14 | −59221.34002 |  | 1.095 | 0.2921 |
| Our DFT code | r2scan (spin) | 500 | H2Sn8N8Mn2 | 36.152 | 14 | −59221.43067 |  | 0.810 | 0.4302 |
| Our DFT code | r2scan (spin) | 500 | H2Sn8N8Mn2 | 36.152 | 14 | −59221.49522 |  | 0.663 | 0.3801 |
| Our DFT code | r2scan (spin) | 500 | H2Sn8N8Mn2 | 36.152 | 14 | −59221.58054 |  | 0.479 | 0.3876 |
| Our DFT code | r2scan (spin) | 500 | H2Sn8N8Mn2 | 36.152 | 14 | −59221.70983 |  | 0.310 | 0.4863 |
| Our DFT code | r2scan (spin) | 500 | H2Sn8N8Mn2 | 36.152 | 14 | −59221.88767 |  | 0.281 | 0.6594 |
| Our DFT code | r2scan (spin) | 500 | H2Sn8N8Mn2 | 36.152 | 14 | −59221.93629 |  | 0.311 | 0.5400 |
| Our DFT code | r2scan (spin) | 500 | H2Sn8N8Mn2 | 36.152 | 14 | −59222.01283 |  | 0.227 | 0.4714 |
| Our DFT code | r2scan (spin) | 500 | H2Sn8N8Mn2 | 36.152 | 14 | −59222.09032 |  | 0.160 | 0.4683 |
| Our DFT code | r2scan (spin) | 500 | H2Sn8N8Mn2 | 36.152 | 14 | −59226.44058 |  | 0.433 | 0.3736 |
| Our DFT code | r2scan (spin) | 500 | H2Sn8N8Mn2 | 36.152 | 14 | −59226.43569 |  | 0.423 | 0.3593 |
| Our DFT code | r2scan (spin) | 500 | H2Sn8N8Mn2 | 36.152 | 14 | −59226.41305 |  | 0.459 | 0.3603 |
| Our DFT code | r2scan (spin) | 500 | H2Sn8N8Mn2 | 36.152 | 14 | −59226.35345 |  | 0.417 | 0.9441 |
| Our DFT code | r2scan (spin) | 500 | H2Sn8N8Mn2 | 36.152 | 14 | −59226.23941 |  | 0.588 | 0.4654 |
| Our DFT code | r2scan (spin) | 500 | H2Sn8N8Mn2 | 36.152 | 14 | −59226.01298 |  | 0.725 | 0.7245 |
| Our DFT code | r2scan (spin) | 500 | H2Sn8N8Mn2 | 36.152 | 14 | −59225.60624 |  | 0.812 | 1.4127 |
| Our DFT code | r2scan (spin) | 500 | H2Sn8N8Mn2 | 36.152 | 14 | −59224.94153 |  | 1.173 | 1.8586 |
| Our DFT code | r2scan (spin) | 500 | H2Sn8N8Mn2 | 36.152 | 14 | −59223.93527 |  | 1.717 | 2.9951 |
| Our DFT code | r2scan (spin) | 500 | H2Sn8N8Mn2 | 36.152 | 14 | −59222.70676 |  | 1.652 | 3.1782 |
| Our DFT code | r2scan (spin) | 500 | H2Sn8N8Mn2 | 36.152 | 14 | −59221.52783 |  | 1.728 | 2.6633 |
| Our DFT code | r2scan (spin) | 500 | H2Sn8N8Mn2 | 36.152 | 14 | −59220.73869 |  | 1.333 | 2.1590 |
| Our DFT code | r2scan (spin) | 500 | H2Sn8N8Mn2 | 36.152 | 14 | −59221.05947 |  | 1.497 | 2.3395 |
| Our DFT code | r2scan (spin) | 500 | H2Sn8N8Mn2 | 36.152 | 14 | −59221.11075 |  | 1.128 | 0.6895 |
| Our DFT code | r2scan (spin) | 500 | H2Sn8N8Mn2 | 36.152 | 14 | −59221.20804 |  | 1.120 | 0.7873 |
| Our DFT code | r2scan (spin) | 500 | H2Sn8N8Mn2 | 36.152 | 14 | −59221.29168 |  | 1.217 | 0.4530 |
| Our DFT code | r2scan (spin) | 500 | H2Sn8N8Mn2 | 36.152 | 14 | −59221.35132 |  | 1.057 | 0.4526 |
| Our DFT code | r2scan (spin) | 500 | H2Sn8N8Mn2 | 36.152 | 14 | −59221.42256 |  | 0.827 | 0.5887 |
| Our DFT code | r2scan (spin) | 500 | H2Sn8N8Mn2 | 36.152 | 14 | −59221.47012 |  | 0.695 | 0.3527 |
| Our DFT code | r2scan (spin) | 500 | H2Sn8N8Mn2 | 36.152 | 14 | −59221.54823 |  | 0.569 | 0.3805 |
| Our DFT code | r2scan (spin) | 500 | H2Sn8N8Mn2 | 36.152 | 14 | −59221.66787 |  | 0.454 | 0.4807 |
| Our DFT code | r2scan (spin) | 500 | H2Sn8N8Mn2 | 36.152 | 14 | −59221.84827 |  | 0.314 | 0.5969 |
| Our DFT code | r2scan (spin) | 500 | H2Sn8N8Mn2 | 36.152 | 14 | −59221.94722 |  | 0.360 | 0.7565 |
| Our DFT code | r2scan (spin) | 500 | H2Sn8N8Mn2 | 36.152 | 14 | −59222.03397 |  | 0.407 | 0.8447 |
| Our DFT code | r2scan (spin) | 500 | H2Sn8N8Mn2 | 36.152 | 14 | −59220.76079 |  | 1.145 | 0.5769 |
| Our DFT code | r2scan (spin) | 500 | H2Sn8N8Mn2 | 36.152 | 14 | −59220.87878 |  | 0.779 | 0.7728 |
| Our DFT code | r2scan (spin) | 500 | H2Sn8N8Mn2 | 36.152 | 14 | −59220.94698 |  | 0.661 | 0.5891 |
| Our DFT code | r2scan (spin) | 500 | H2Sn8N8Mn2 | 36.152 | 14 | −59221.01969 |  | 0.486 | 0.4515 |
| Our DFT code | r2scan (spin) | 500 | H2Sn8N8Mn2 | 36.152 | 14 | −59221.13686 |  | 0.492 | 0.4556 |
| Our DFT code | r2scan (spin) | 500 | H2Sn8N8Mn2 | 36.152 | 14 | −59221.24915 |  | 0.297 | 0.4420 |
| Our DFT code | r2scan (spin) | 500 | H2Sn8N8Mn2 | 36.152 | 14 | −59221.32108 |  | 0.305 | 0.4966 |
| Our DFT code | r2scan (spin) | 500 | H2Sn8N8Mn2 | 36.152 | 14 | −59221.38931 |  | 0.308 | 0.5013 |
| Our DFT code | r2scan (spin) | 500 | H2Sn8N8Mn2 | 36.152 | 14 | −59221.45985 |  | 0.280 | 0.5302 |
| Our DFT code | r2scan (spin) | 500 | H2Sn8N8Mn2 | 36.152 | 14 | −59221.53820 |  | 0.224 | 0.5701 |
| Our DFT code | r2scan (spin) | 500 | H2Sn8N8Mn2 | 36.152 | 14 | −59221.66129 |  | 0.110 | 0.6010 |
| Our DFT code | r2scan (spin) | 500 | H2Sn8N8Mn2 | 36.152 | 14 | −59221.84498 |  | −0.097 | 0.6298 |
| Our DFT code | r2scan (spin) | 500 | H2Sn8N8Mn2 | 36.152 | 14 | −59222.06425 |  | −0.401 | 0.6849 |
| Our DFT code | r2scan (spin) | 500 | H2Sn8N8Mn2 | 36.152 | 14 | −59226.41787 |  | 0.439 | 0.3575 |
| Our DFT code | r2scan (spin) | 500 | H2Sn8N8Mn2 | 36.152 | 14 | −59226.39954 |  | 0.454 | 0.3553 |
| Our DFT code | r2scan (spin) | 500 | H2Sn8N8Mn2 | 36.152 | 14 | −59226.35003 |  | 0.509 | 0.3872 |
| Our DFT code | r2scan (spin) | 500 | H2Sn8N8Mn2 | 36.152 | 14 | −59226.24036 |  | 0.601 | 0.6335 |
| Our DFT code | r2scan (spin) | 500 | H2Sn8N8Mn2 | 36.152 | 14 | −59226.02285 |  | 0.736 | 0.8533 |
| Our DFT code | r2scan (spin) | 500 | H2Sn8N8Mn2 | 36.152 | 14 | −59225.62221 |  | 1.001 | 1.7311 |
| Our DFT code | r2scan (spin) | 500 | H2Sn8N8Mn2 | 36.152 | 14 | −59224.95892 |  | 1.308 | 2.2798 |
| Our DFT code | r2scan (spin) | 500 | H2Sn8N8Mn2 | 36.152 | 14 | −59223.94079 |  | 1.736 | 3.1456 |
| Our DFT code | r2scan (spin) | 500 | H2Sn8N8Mn2 | 36.152 | 14 | −59222.65226 |  | 1.843 | 2.6499 |
| Our DFT code | r2scan (spin) | 500 | H2Sn8N8Mn2 | 36.152 | 14 | −59221.40238 |  | 1.744 | 2.3476 |
| Our DFT code | r2scan (spin) | 500 | H2Sn8N8Mn2 | 36.152 | 14 | −59220.76947 |  | 1.857 | 2.3753 |
| Our DFT code | r2scan (spin) | 500 | H2Sn8N8Mn2 | 36.152 | 14 | −59220.40148 |  | 1.628 | 1.9387 |
| Our DFT code | r2scan (spin) | 500 | H2Sn8N8Mn2 | 36.152 | 14 | −59220.99055 |  | 1.451 | 1.4430 |
| Our DFT code | r2scan (spin) | 500 | H2Sn8N8Mn2 | 36.152 | 14 | −59220.68818 |  | 0.905 | 0.9511 |
| Our DFT code | r2scan (spin) | 500 | H2Sn8N8Mn2 | 36.152 | 14 | −59220.85464 |  | 0.871 | 0.9691 |
| Our DFT code | r2scan (spin) | 500 | H2Sn8N8Mn2 | 36.152 | 14 | −59220.95452 |  | 0.765 | 0.5816 |
| Our DFT code | r2scan (spin) | 500 | H2Sn8N8Mn2 | 36.152 | 14 | −59220.99270 |  | 0.580 | 0.4250 |
| Our DFT code | r2scan (spin) | 500 | H2Sn8N8Mn2 | 36.152 | 14 | −59221.08079 |  | 0.438 | 0.4599 |
| Our DFT code | r2scan (spin) | 500 | H2Sn8N8Mn2 | 36.152 | 14 | −59221.12494 |  | 0.504 | 0.4293 |
| Our DFT code | r2scan (spin) | 500 | H2Sn8N8Mn2 | 36.152 | 14 | −59221.20327 |  | 0.470 | 0.4878 |
| Our DFT code | r2scan (spin) | 500 | H2Sn8N8Mn2 | 36.152 | 14 | −59221.24132 |  | 0.430 | 0.4940 |
| Our DFT code | r2scan (spin) | 500 | H2Sn8N8Mn2 | 36.152 | 14 | −59221.29118 |  | 0.403 | 0.4980 |
| Our DFT code | r2scan (spin) | 500 | H2Sn8N8Mn2 | 36.152 | 14 | −59221.35142 |  | 0.399 | 0.5581 |
| Our DFT code | r2scan (spin) | 500 | H2Sn8N8Mn2 | 36.152 | 14 | −59221.40542 |  | 0.368 | 0.6203 |
| Our DFT code | r2scan (spin) | 500 | H2Sn8N8Mn2 | 36.152 | 14 | −59221.49846 |  | 0.292 | 0.6740 |
| Our DFT code | r2scan (spin) | 500 | H2Sn8N8Mn2 | 36.152 | 14 | −59221.65478 |  | 0.170 | 0.7185 |
| Our DFT code | r2scan (spin) | 500 | H2Sn8N8Mn2 | 36.152 | 14 | −59221.83887 |  | −0.014 | 0.6490 |
| Our DFT code | r2scan (spin) | 500 | H2Sn8N8Mn2 | 36.152 | 14 | −59226.44121 |  | 0.410 | 0.3582 |
| Our DFT code | r2scan (spin) | 500 | H2Sn8N8Mn2 | 36.152 | 14 | −59226.45022 |  | 0.406 | 0.3593 |
| Our DFT code | r2scan (spin) | 500 | H2Sn8N8Mn2 | 36.152 | 14 | −59226.42684 |  | 0.231 | 2.0243 |
| Our DFT code | r2scan (spin) | 500 | H2Sn8N8Mn2 | 36.152 | 14 | −59226.43674 |  | 0.406 | 0.3588 |
| Our DFT code | r2scan (spin) | 500 | H2Sn8N8Mn2 | 36.152 | 14 | −59226.43965 |  | 0.403 | 0.3587 |
| Our DFT code | r2scan (spin) | 500 | H2Sn8N8Mn2 | 36.152 | 14 | −59225.37854 |  | 0.550 | 0.5712 |
| Our DFT code | r2scan (spin) | 500 | H2Sn8N8Mn2 | 36.152 | 28 | −59225.37842 |  | 0.558 | 0.5663 |
| Our DFT code | r2scan (spin) | 500 | H2Sn8N6Mn2 | 40.169 | 20 | −58456.71051 |  | 0.420 | 0.2964 |

Further known sources of error: the slab's atoms that were held still.
